# Adsorption of small molecules: CsZnCuF4, polymorph S1 (part 1 of 2)

The nominal charges in CsZnCuF4 are Cs +1, Zn +2, Cu +1 and F -1.

## Set-up

The slabs are cut from polymorph S1, as DFT relaxed it. Its indices are those of the surface energies.

The adsorption energy is E = E_both − E_slab − E_molecule, which is negative where the molecule binds. It bears on how the crystal takes to air, and on its use as a sensor or a catalyst.

The face is (1 0 −1), on its best cut. It is the upper side of the (1 0 −1) slab, whose other side differs and isn't searched. It is in a slab of 56 atoms whose surface cell is 7.24 by 11.81 Å at 93.3°, with one molecule in it. The sites are searched in PET-MAD, an open machine-learned potential trained on r²SCAN, with the D3 dispersion correction added. In each try the molecule is turned at random, lowered at a random place until it touches, and relaxed together with 25 of the slab's atoms. Those over 4 Å under the top are held. Water is also started split, as OH and H. A molecule counts as split if its own bonds have changed. After each try the molecule is taken away and the face relaxed again. If that lies over 0.05 eV under the clean face, the molecule has also set off a change of the face, and E_slab is the changed face's energy. A try doesn't count if it gains over 6 eV, if it only swaps an H with the slab, or if the molecule or a piece of it ends over 4.5 Å from the slab.

## The search

PET-MAD returned −252.2677 eV for the clean slab, and the following for the molecules alone.

| Molecule | Energy (eV) | Bonds (Å) |
| --- | --- | --- |
| H₂O | −15.3019 | O–H 0.96, O–H 0.96 |
| CO₂ | −24.7570 | C–O 1.16, C–O 1.16 |
| CO | −16.0395 | O–C 1.13 |
| NH₃ | −20.7768 | N–H 1.01, N–H 1.01, N–H 1.01 |

### H₂O

The contacts are the shortest distance from each of the molecule's elements to the slab, and name the molecule's atom first. The height is its mean above the face's outermost atom.

| Started | Ended | Energy (eV) | E_slab (eV) | Adsorption energy (eV) | Its bonds (Å) | Closest contacts (Å) | Height (Å) | Face's largest move (Å) | Counts |
| --- | --- | --- | --- | --- | --- | --- | --- | --- | --- |
| whole | whole | −268.3703 | −252.2677 | −0.801 | O–H 0.96, O–H 0.99 | H–F 1.64, O–F 2.61 | 1.25 | 0.19 | yes |
| whole | whole | −268.3689 | −252.2677 | −0.799 | O–H 0.96, O–H 0.99 | H–F 1.64, O–F 2.61 | 1.29 | 0.21 | yes |
| whole | whole | −268.3102 | −252.2677 | −0.741 | O–H 0.96, O–H 0.99 | H–F 1.63, O–F 2.60 | 1.36 | 0.25 | yes |
| whole | whole | −268.3069 | −252.2677 | −0.737 | O–H 0.96, O–H 0.99 | H–F 1.66, O–F 2.59 | 1.00 | 0.22 | yes |
| split | whole | −268.3058 | −252.2677 | −0.736 | O–H 0.96, O–H 0.99 | H–F 1.64, O–F 2.58 | 1.10 | 0.21 | yes |
| whole | whole | −268.3037 | −252.2677 | −0.734 | O–H 0.96, O–H 0.99 | H–F 1.63, O–F 2.60 | 1.23 | 0.16 | yes |
| whole | whole | −268.2769 | −252.2677 | −0.707 | O–H 0.96, O–H 1.00 | H–F 1.61, O–F 2.60 | 0.79 | 1.02 | yes |
| whole | whole | −268.2767 | −252.2677 | −0.707 | O–H 0.96, O–H 0.99 | H–F 1.61, O–F 2.60 | 0.78 | 1.03 | yes |
| split | whole | −268.2766 | −252.2677 | −0.707 | O–H 0.96, O–H 0.99 | H–F 1.61, O–F 2.60 | 0.80 | 0.95 | yes |
| split | whole | −268.2724 | −252.2677 | −0.703 | O–H 0.96, O–H 0.99 | H–F 1.61, O–F 2.61 | 0.84 | 0.85 | yes |
| split | whole | −268.2705 | −252.2677 | −0.701 | O–H 0.96, O–H 0.98 | H–F 1.68, O–F 2.64 | 1.00 | 0.33 | yes |
| split | whole | −268.2699 | −252.2677 | −0.700 | O–H 0.96, O–H 0.98 | H–F 1.78, O–F 2.69 | 1.11 | 0.38 | yes |
| split | whole | −268.1808 | −252.2677 | −0.611 | O–H 0.96, O–H 0.98 | H–F 1.63, O–F 2.55 | 1.61 | 0.16 | yes |
| split | whole | −268.1727 | −252.2677 | −0.603 | O–H 0.96, O–H 0.98 | H–F 1.65, O–F 2.60 | 2.06 | 0.12 | yes |
| whole | whole | −268.1552 | −252.2677 | −0.586 | O–H 0.96, O–H 0.98 | H–F 1.65, O–F 2.60 | 2.17 | 0.14 | yes |
| whole | whole | −268.0592 | −252.2677 | −0.490 | O–H 0.96, O–H 0.97 | H–F 1.77, O–F 2.68 | 0.86 | 0.17 | yes |
| whole | whole | −268.0283 | −252.2677 | −0.459 | O–H 0.96, O–H 0.98 | H–F 1.75, O–F 2.69 | 1.23 | 0.25 | yes |
| whole | whole | −268.0159 | −252.2677 | −0.446 | O–H 0.96, O–H 0.98 | H–F 1.67, O–F 2.61 | 1.87 | 0.25 | yes |
| split | whole | −268.0120 | −252.2677 | −0.442 | O–H 0.96, O–H 0.98 | H–F 1.67, O–F 2.62 | 1.87 | 0.30 | yes |
| whole | whole | −267.8532 | −252.2677 | −0.284 | O–H 0.96, O–H 0.96 | O–Cs 3.08, H–Cs 3.73 | 2.95 | 0.11 | yes |
| split | whole | −267.8520 | −252.2677 | −0.282 | O–H 0.96, O–H 0.96 | O–Cs 3.07, H–Cs 3.72 | 2.90 | 0.11 | yes |
| whole | whole | −267.8500 | −252.2677 | −0.280 | O–H 0.96, O–H 0.96 | O–Cs 3.11, H–Cs 3.66 | 3.07 | 0.07 | yes |
| split | whole | −267.8405 | −252.2677 | −0.271 | O–H 0.96, O–H 0.96 | O–Cs 3.11, H–Cs 3.67 | 3.12 | 0.07 | yes |
| split | split | −267.8268 | −252.2677 | −0.257 | O–H 0.96 | H–F 1.02, O–Zn 1.91 | −0.14 | 1.45 | yes |
| whole | whole | −267.8145 | −252.2677 | −0.245 | O–H 0.96, O–H 0.96 | O–Cs 3.17, H–F 3.25 | 2.11 | 0.18 | yes |
| split | split | −266.4314 | −252.2677 | 1.138 | O–H 0.96 | H–Cu 1.63, O–Cs 2.82 | −0.53 | 1.28 | yes |
| split | whole | −266.1490 | −252.2677 | 1.421 | O–H 0.98, O–H 1.04 | H–F 1.82, O–F 2.50 | 1.32 | 0.44 | yes, though still falling |
| split | split | −265.1002 | −252.2677 | 2.469 | O–H 0.98 | H–Cu 1.56, O–Cs 2.96 | 1.31 | 0.52 | yes, though still falling |

### CO₂

| Started | Ended | Energy (eV) | E_slab (eV) | Adsorption energy (eV) | Its bonds (Å) | Closest contacts (Å) | Height (Å) | Face's largest move (Å) | Counts |
| --- | --- | --- | --- | --- | --- | --- | --- | --- | --- |
| whole | whole | −277.6433 | −252.2677 | −0.619 | C–O 1.16, C–O 1.16 | C–F 2.57, O–F 2.83 | 1.75 | 0.25 | yes |
| whole | whole | −277.6404 | −252.2677 | −0.616 | C–O 1.16, C–O 1.16 | C–F 2.59, O–F 2.87 | 1.78 | 0.25 | yes |
| whole | whole | −277.6374 | −252.2677 | −0.613 | C–O 1.16, C–O 1.16 | C–F 2.61, O–F 2.88 | 1.82 | 0.27 | yes |
| whole | whole | −277.5958 | −252.2677 | −0.571 | C–O 1.16, C–O 1.17 | C–F 2.61, O–F 2.88 | 2.01 | 0.10 | yes |
| whole | whole | −277.5119 | −252.2677 | −0.487 | C–O 1.16, C–O 1.17 | C–F 2.97, O–F 3.11 | 2.90 | 0.07 | yes |
| whole | whole | −277.5050 | −252.2677 | −0.480 | C–O 1.16, C–O 1.16 | C–F 2.67, O–F 2.90 | 2.43 | 0.11 | yes |
| whole | whole | −277.4989 | −252.2677 | −0.474 | C–O 1.16, C–O 1.16 | C–F 2.63, O–F 2.90 | 2.09 | 0.24 | yes |
| whole | whole | −277.4973 | −252.2677 | −0.473 | C–O 1.16, C–O 1.16 | O–Zn 2.73, C–F 2.77 | 1.63 | 0.25 | yes |
| whole | whole | −277.4703 | −252.2677 | −0.446 | C–O 1.16, C–O 1.16 | O–F 3.19, C–Cu 3.47 | 1.67 | 0.15 | yes |
| whole | whole | −277.4463 | −252.2677 | −0.422 | C–O 1.16, C–O 1.17 | O–Cs 3.24, C–Cs 4.13 | 3.14 | 0.15 | yes |
| whole | whole | −277.4254 | −252.2677 | −0.401 | C–O 1.16, C–O 1.17 | O–Cs 3.52, C–Cs 3.90 | 3.15 | 0.04 | yes |
| whole | whole | −277.4164 | −252.2677 | −0.392 | C–O 1.16, C–O 1.16 | O–Cs 3.62, C–Cs 3.78 | 3.27 | 0.13 | yes |
| whole | whole | −277.3546 | −252.2677 | −0.330 | C–O 1.16, C–O 1.16 | O–Cs 3.35, C–Cs 3.65 | 2.12 | 0.05 | yes |
| whole | whole | −277.3398 | −252.2677 | −0.315 | C–O 1.16, C–O 1.17 | O–Cs 3.50, C–Cs 4.39 | 3.57 | 0.13 | yes |

### CO

| Started | Ended | Energy (eV) | E_slab (eV) | Adsorption energy (eV) | Its bonds (Å) | Closest contacts (Å) | Height (Å) | Face's largest move (Å) | Counts |
| --- | --- | --- | --- | --- | --- | --- | --- | --- | --- |
| whole | whole | −268.5380 | −252.2677 | −0.231 | O–C 1.14 | C–Cu 2.34, O–F 2.98 | 1.07 | 0.20 | yes |
| whole | whole | −268.5362 | −252.2677 | −0.229 | O–C 1.14 | C–Cu 2.35, O–F 2.98 | 1.06 | 0.20 | yes |
| whole | whole | −268.4706 | −252.2677 | −0.163 | O–C 1.13 | C–F 2.72, O–F 3.01 | 1.81 | 0.10 | yes |
| whole | whole | −268.4595 | −252.2677 | −0.152 | O–C 1.13 | C–F 3.24, O–F 3.42 | 2.68 | 0.04 | yes |
| whole | whole | −268.4521 | −252.2677 | −0.145 | O–C 1.13 | C–F 2.81, O–F 3.06 | 2.63 | 0.06 | yes |
| whole | whole | −268.4437 | −252.2677 | −0.137 | O–C 1.13 | C–F 2.80, O–F 3.16 | 2.22 | 0.11 | yes |
| whole | whole | −268.4436 | −252.2677 | −0.137 | O–C 1.13 | C–F 2.92, O–F 3.22 | 2.94 | 0.07 | yes |
| whole | whole | −268.4317 | −252.2677 | −0.125 | O–C 1.13 | C–F 3.00, O–F 3.33 | 1.93 | 0.20 | yes |
| whole | whole | −268.4045 | −252.2677 | −0.097 | O–C 1.13 | C–F 2.83, O–F 3.14 | 2.17 | 0.07 | yes |
| whole | whole | −268.3998 | −252.2677 | −0.093 | O–C 1.13 | C–F 3.09, O–F 3.22 | 2.08 | 0.10 | yes |
| whole | whole | −268.3874 | −252.2677 | −0.080 | O–C 1.13 | C–Cs 3.38, O–Cs 3.84 | 2.40 | 0.23 | yes |
| whole | whole | −268.3813 | −252.2677 | −0.074 | O–C 1.13 | C–Cs 3.58, O–Cs 4.39 | 3.02 | 0.08 | yes |
| whole | whole | −268.3603 | −252.2677 | −0.053 | O–C 1.13 | C–Cs 3.76, O–Cs 4.14 | 3.34 | 0.08 | yes |
| whole | whole | −268.3541 | −252.2677 | −0.047 | O–C 1.13 | C–Cs 4.00, O–Cs 4.07 | 3.35 | 0.12 | yes |

### NH₃

| Started | Ended | Energy (eV) | E_slab (eV) | Adsorption energy (eV) | Its bonds (Å) | Closest contacts (Å) | Height (Å) | Face's largest move (Å) | Counts |
| --- | --- | --- | --- | --- | --- | --- | --- | --- | --- |
| whole | whole | −273.5504 | −252.2677 | −0.506 | N–H 1.01, N–H 1.01, N–H 1.02 | H–F 1.89, N–F 2.90 | 1.77 | 0.15 | yes |
| whole | whole | −273.5503 | −252.2677 | −0.506 | N–H 1.01, N–H 1.02, N–H 1.03 | H–F 1.87, N–F 2.88 | 1.72 | 0.16 | yes |
| whole | whole | −273.5500 | −252.2677 | −0.506 | N–H 1.01, N–H 1.01, N–H 1.02 | H–F 1.87, N–F 2.89 | 1.75 | 0.13 | yes |
| whole | whole | −273.5105 | −252.2677 | −0.466 | N–H 1.01, N–H 1.02, N–H 1.02 | H–F 2.02, N–F 2.93 | 1.54 | 0.27 | yes |
| whole | whole | −273.5010 | −252.2677 | −0.457 | N–H 1.01, N–H 1.01, N–H 1.02 | H–F 2.03, N–F 3.00 | 1.61 | 0.23 | yes |
| whole | whole | −273.4749 | −252.2677 | −0.430 | N–H 1.01, N–H 1.01, N–H 1.02 | H–F 2.02, N–F 3.02 | 1.41 | 0.33 | yes |
| whole | whole | −273.3811 | −252.2677 | −0.337 | N–H 1.01, N–H 1.01, N–H 1.02 | H–F 2.00, N–F 2.94 | 2.58 | 0.13 | yes |
| whole | whole | −273.3772 | −252.2677 | −0.333 | N–H 1.01, N–H 1.01, N–H 1.02 | H–F 1.98, N–F 2.93 | 2.46 | 0.10 | yes |
| whole | whole | −273.3557 | −252.2677 | −0.311 | N–H 1.01, N–H 1.01, N–H 1.02 | H–F 2.28, N–F 3.07 | 1.36 | 0.10 | yes |
| whole | whole | −273.3360 | −252.2677 | −0.291 | N–H 1.01, N–H 1.01, N–H 1.02 | H–F 2.16, N–F 3.06 | 1.22 | 0.12 | yes |
| whole | whole | −273.3116 | −252.2677 | −0.267 | N–H 1.01, N–H 1.01, N–H 1.02 | H–F 2.14, N–F 3.07 | 2.43 | 0.22 | yes |
| whole | whole | −273.2570 | −252.2677 | −0.213 | N–H 1.01, N–H 1.01, N–H 1.01 | H–F 3.20, N–Cs 3.22 | 2.94 | 0.20 | yes |
| whole | whole | −273.2492 | −252.2677 | −0.205 | N–H 1.01, N–H 1.01, N–H 1.01 | N–Cs 3.28, H–F 3.74 | 2.96 | 0.12 | yes |
| whole | whole | −273.2247 | −252.2677 | −0.180 | N–H 1.01, N–H 1.01, N–H 1.01 | N–Cs 3.32, H–Cs 3.70 | 2.35 | 0.13 | yes |

For the most strongly bound try, H₂O, E = −268.3703 − (−252.2677) − (−15.3019) = −0.801 eV. The whole search took 7 minutes on a machine with 60 CPU cores.

## The check in DFT

These lowest tries are run as they are in r²SCAN+rVV10, with a dipole correction, a 600 eV cutoff and a 2×2×1 mesh. Forces remain, since DFT relaxes nothing here and the held atoms never moved. For the clean slab VASP printed:

```
       N       E                     dE             d eps       ncg     rms          rms(c)
DAV:   1    -0.577760912875E+03   -0.57776E+03   -0.12915E+01  3900   0.237E+01    0.889E+00
DAV:   2    -0.577826742671E+03   -0.65830E-01   -0.67952E+00  3645   0.303E+01    0.808E+00
DAV:   3    -0.577395345463E+03    0.43140E+00   -0.14506E+00  3315   0.116E+01    0.309E+00
DAV:   4    -0.577411115857E+03   -0.15770E-01   -0.47633E-01  4485   0.481E+00    0.427E+00
DAV:   5    -0.577403527412E+03    0.75884E-02   -0.18808E-01  4035   0.438E+00    0.204E+00
DAV:   6    -0.577391399420E+03    0.12128E-01   -0.93568E-02  3930   0.385E+00    0.144E+00
DAV:   7    -0.577374255341E+03    0.17144E-01   -0.36686E-02  4095   0.245E+00    0.516E-01
DAV:   8    -0.577371011717E+03    0.32436E-02   -0.15114E-02  4395   0.126E+00    0.262E-01
DAV:   9    -0.577371596497E+03   -0.58478E-03   -0.55420E-03  4335   0.873E-01    0.553E-01
DAV:  10    -0.577371126903E+03    0.46959E-03   -0.30549E-03  3735   0.580E-01    0.187E-01
DAV:  11    -0.577371042004E+03    0.84899E-04   -0.68783E-04  3000   0.399E-01    0.887E-02
DAV:  12    -0.577371217050E+03   -0.17505E-03   -0.21269E-04  2280   0.267E-01    0.103E-01
DAV:  13    -0.577371312405E+03   -0.95356E-04   -0.30335E-04  2775   0.122E-01    0.572E-02
DAV:  14    -0.577371386495E+03   -0.74089E-04   -0.70762E-05  1845   0.800E-02    0.184E-02
DAV:  15    -0.577371480292E+03   -0.93797E-04   -0.50620E-05  1950   0.990E-02    0.157E-02
DAV:  16    -0.577371531151E+03   -0.50859E-04   -0.38362E-05  1815   0.525E-02
   1 F= -.57737153E+03 E0= -.57737011E+03  d E =-.283918E-02

  FREE ENERGIE OF THE ION-ELECTRON SYSTEM (eV)
  ---------------------------------------------------
  free  energy   TOTEN  =      -577.37153115 eV

  energy  without entropy=     -577.36869197  energy(sigma->0) =     -577.37011156

 dipolmoment           0.000000      0.000000     -1.705065 electrons x Angstroem
```

With H₂O:

```
       N       E                     dE             d eps       ncg     rms          rms(c)
DAV:   1    -0.593548734661E+03   -0.59355E+03   -0.12975E+01  3900   0.226E+01    0.842E+00
DAV:   2    -0.593652457828E+03   -0.10372E+00   -0.94015E+00  3690   0.313E+01    0.710E+00
DAV:   3    -0.593248580607E+03    0.40388E+00   -0.16579E+00  3510   0.140E+01    0.282E+00
DAV:   4    -0.593245424656E+03    0.31560E-02   -0.42802E-01  4395   0.434E+00    0.227E+00
DAV:   5    -0.593240600746E+03    0.48239E-02   -0.15667E-01  3990   0.379E+00    0.163E+00
DAV:   6    -0.593236398616E+03    0.42021E-02   -0.15720E-01  4185   0.487E+00    0.192E+00
DAV:   7    -0.593230998463E+03    0.54002E-02   -0.76336E-02  4200   0.108E+00    0.800E-01
DAV:   8    -0.593246147239E+03   -0.15149E-01   -0.99521E-02  4080   0.102E+00    0.265E+00
DAV:   9    -0.593236668160E+03    0.94791E-02   -0.12830E-02  4395   0.697E-01    0.207E+00
DAV:  10    -0.593229908198E+03    0.67600E-02   -0.34175E-02  4395   0.709E-01    0.827E-01
DAV:  11    -0.593229904387E+03    0.38114E-05   -0.33128E-03  3960   0.367E-01    0.608E-01
DAV:  12    -0.593229152869E+03    0.75152E-03   -0.16085E-03  2355   0.344E-01    0.365E-01
DAV:  13    -0.593228912286E+03    0.24058E-03   -0.21263E-03  4350   0.318E-01    0.167E-01
DAV:  14    -0.593229004145E+03   -0.91859E-04   -0.43671E-04  2235   0.130E-01    0.104E-01
DAV:  15    -0.593229053285E+03   -0.49139E-04   -0.13090E-04  1860   0.100E-01
   1 F= -.59322905E+03 E0= -.59322776E+03  d E =-.258504E-02

  FREE ENERGIE OF THE ION-ELECTRON SYSTEM (eV)
  ---------------------------------------------------
  free  energy   TOTEN  =      -593.22905328 eV

  energy  without entropy=     -593.22646824  energy(sigma->0) =     -593.22776076

 dipolmoment           0.000000      0.000000     -1.838519 electrons x Angstroem

 POSITION                                       TOTAL-FORCE (eV/Angst)
 -----------------------------------------------------------------------------------
      3.27569      4.06769     20.24126         0.004155      0.023662     -0.039710
      4.21500      4.17933     19.01408         0.107993      0.046512     -0.060083
      3.30329      3.91074     19.29517        -0.025846      0.028729      0.115974
      0.72264     10.07284      9.04887        -0.102287     -0.430249     -0.001922
      0.52934      7.21553      8.48956        -0.011556     -0.036506      0.017776
      6.38276      4.72746      8.80297        -0.025269      0.020126      0.046827
      4.91302      1.97632      8.98915         0.134157     -0.013207      0.064783
      2.97982     11.45358      8.92397         0.184049     -0.071159      0.035223
      2.94656      5.92090      9.46073        -0.044414      0.040706      0.084722
      1.64294      3.55446      9.37851        -0.130813      0.173701      0.027719
      0.13864      0.69505      9.67693        -0.136862      0.028212      0.122976
      5.29741     10.01569      9.60493        -0.010286     -0.081235      0.081906
      5.50657      7.24354     10.15555         0.092606      0.107938      0.220252
      0.59242      5.65503     11.04859        -0.039046      0.063515      0.212742
      0.33073      8.50762     11.26333         0.058012     -0.025364      0.239978
      4.88845      0.37209     11.30883        -0.001223     -0.096301      0.557017
      1.69749      1.70284     12.46285        -0.081778      0.046482      0.373864
      5.61781      5.37134     12.74254        -0.040911      0.166059      0.161704
      5.33920      8.22636     12.79580        -0.100397      0.007745      0.326510
      0.47089      6.77833     13.60386         0.099881      0.038012      0.458423
      0.56980      3.91751     13.77302         0.068527      0.006785      0.335268
      6.37336      1.42642     13.95278         0.056518     -0.061433      0.276584
      4.18911     10.36282     14.21374         0.115678     -0.059271      0.039790
      2.92370      7.79461     14.33710        -0.004296     -0.012836      0.056456
      2.98675      2.62941     14.82505        -0.062988      0.069422      0.128939
      1.67341      0.22120     14.89106        -0.124778      0.022009      0.119826
     -0.44547      9.14564     15.11612        -0.054607     -0.020786      0.073332
      5.37252      6.70016     15.36951         0.005354     -0.070870      0.086180
      5.37625      3.89173     15.27293        -0.044588      0.030216      0.053534
      0.59004      2.43039     16.33149        -0.008713      0.053771      0.162832
      0.23291      5.18321     16.34270         0.021500      0.020151      0.095194
      4.20056      8.92633     16.57260         0.126556     -0.069741      0.045975
      1.04702     10.21734     17.65417        -0.140103      0.055534      0.104500
      5.44870      2.08079     17.70272        -0.028115      0.025944      0.127028
      5.50692      4.85313     18.26700        -0.040698     -0.011151      0.117965
      4.67311      5.33549      9.15093        -0.045843     -0.157702     -0.080969
      3.24478      2.68721      9.23951         0.018674     -0.086846      0.041193
      1.93663      0.19964      9.34586         0.082270      0.298328      0.098165
      3.29297      1.03747     11.88584         0.027463      0.019671     -0.220784
      4.61141      1.92863     14.27795        -0.019070     -0.082059     -0.061834
      2.58555     11.16417     14.54928         0.019999      0.059523     -0.065358
      1.26858      8.54464     14.70149        -0.025868     -0.078110     -0.008505
      2.46983      9.58221     16.71799         0.053429     -0.007112     -0.050694
      0.97210      5.46281      9.14067         0.069470     -0.083044     -0.121433
     -0.46604      8.63770      9.40301         0.027704      0.114796     -0.237611
      5.49241      0.10114      9.39636        -0.045687      0.053529     -0.257982
      6.57747      6.93495     11.88584        -0.181022     -0.221035     -0.377204
      1.05214      2.14505     14.39690         0.079469     -0.120818     -0.315616
      6.59536      5.34503     14.48196        -0.009051     -0.042410     -0.222264
      4.84240      8.43347     14.64484        -0.045209      0.167520     -0.119437
      6.33970      3.62266     16.98282         0.029252     -0.016768     -0.186819
      3.06603      8.78194     11.20629         0.109163      0.203822     -0.812702
      6.49367      3.00857     11.28675         0.095658     -0.002282     -0.534201
     -0.58239     10.86132     12.48492        -0.080132      0.125552     -0.435741
      2.84525      5.08796     12.56539         0.086980     -0.072891     -0.338155
      3.06766      5.32528     16.43187         0.003264     -0.020670     -0.161981
      5.84437     11.50791     16.56424         0.025292     -0.054643     -0.137679
      6.67455      7.53914     17.78543        -0.054519      0.037632     -0.100259
      2.78220      1.30501     17.79299        -0.037095     -0.049109     -0.162215
 -----------------------------------------------------------------------------------
    total drift:                                0.038208      0.027935      0.169266
```

For H₂O alone:

```
  FREE ENERGIE OF THE ION-ELECTRON SYSTEM (eV)
  ---------------------------------------------------
  free  energy   TOTEN  =       -15.06444121 eV

  energy  without entropy=      -15.06444121  energy(sigma->0) =      -15.06444121
```

So E = −593.2278 − (−577.3701) − (−15.0644) = −0.793 eV, against PET-MAD's −0.801. The largest force on the molecule's atoms is 0.13 eV/Å.

With CO₂:

```
       N       E                     dE             d eps       ncg     rms          rms(c)
DAV:   1    -0.603382642001E+03   -0.60338E+03   -0.13333E+01  4005   0.219E+01    0.909E+00
DAV:   2    -0.603803347380E+03   -0.42071E+00   -0.14739E+01  3900   0.339E+01    0.926E+00
DAV:   3    -0.603061884192E+03    0.74146E+00   -0.26570E+00  3465   0.151E+01    0.332E+00
DAV:   4    -0.603037461558E+03    0.24423E-01   -0.85617E-01  4605   0.598E+00    0.269E+00
DAV:   5    -0.603022239158E+03    0.15222E-01   -0.18381E-01  4305   0.402E+00    0.179E+00
DAV:   6    -0.603001174126E+03    0.21065E-01   -0.12500E-01  4500   0.607E+00    0.156E+00
DAV:   7    -0.603017723046E+03   -0.16549E-01   -0.30293E-01  4605   0.273E+00    0.140E+00
DAV:   8    -0.602999548307E+03    0.18175E-01   -0.47497E-02  4590   0.204E+00    0.454E-01
DAV:   9    -0.603005584491E+03   -0.60362E-02   -0.49422E-02  4530   0.925E-01    0.159E+00
DAV:  10    -0.603000970870E+03    0.46136E-02   -0.79664E-02  4455   0.153E+00    0.355E-01
DAV:  11    -0.603000642729E+03    0.32814E-03   -0.36594E-03  4290   0.541E-01    0.291E-01
DAV:  12    -0.603000257215E+03    0.38551E-03   -0.84374E-04  2310   0.294E-01    0.198E-01
DAV:  13    -0.603000119323E+03    0.13789E-03   -0.75990E-04  2850   0.230E-01    0.555E-02
DAV:  14    -0.603000387426E+03   -0.26810E-03   -0.80808E-04  3135   0.161E-01    0.154E-01
DAV:  15    -0.603000436487E+03   -0.49061E-04   -0.83139E-04  2370   0.183E-01    0.770E-02
DAV:  16    -0.603000478811E+03   -0.42324E-04   -0.12631E-04  2040   0.144E-01
   1 F= -.60300048E+03 E0= -.60299884E+03  d E =-.328759E-02

  FREE ENERGIE OF THE ION-ELECTRON SYSTEM (eV)
  ---------------------------------------------------
  free  energy   TOTEN  =      -603.00047881 eV

  energy  without entropy=     -602.99719122  energy(sigma->0) =     -602.99883502

 dipolmoment           0.000000      0.000000     -1.767863 electrons x Angstroem

 POSITION                                       TOTAL-FORCE (eV/Angst)
 -----------------------------------------------------------------------------------
      6.08322      2.28897     19.94356        -0.036959      0.038031     -0.182179
      4.99603      2.16638     20.32634        -0.091220      0.003652      0.122214
     -0.04205      2.38556     19.63729         0.045851      0.031290      0.014199
      0.72264     10.07284      9.04887        -0.096249     -0.413613      0.003972
      0.52934      7.21553      8.48956        -0.009307     -0.034823      0.019192
      6.38276      4.72746      8.80297        -0.024853      0.018927      0.045994
      4.91302      1.97632      8.98915         0.127927     -0.012064      0.066403
      2.97982     11.45358      8.92397         0.177957     -0.065069      0.038126
      2.94656      5.92090      9.46073        -0.043797      0.038444      0.085745
      1.64294      3.55446      9.37851        -0.123770      0.165215      0.028863
      0.13864      0.69505      9.67693        -0.128595      0.028172      0.121407
      5.29741     10.01569      9.60493        -0.007680     -0.077261      0.084371
      5.50657      7.24354     10.15555         0.091388      0.109109      0.216533
      0.59242      5.65503     11.04859        -0.033748      0.061272      0.206614
      0.33073      8.50762     11.26333         0.055927     -0.022388      0.234956
      4.88845      0.37209     11.30883         0.002229     -0.096575      0.551769
      1.69749      1.70284     12.46285        -0.076219      0.043010      0.392338
      5.61781      5.37134     12.74254        -0.030891      0.190988      0.127721
      5.33920      8.22636     12.79580        -0.117098      0.016434      0.360459
      0.47089      6.77833     13.60386         0.097192      0.060796      0.411321
      0.56980      3.91751     13.77302         0.089509     -0.017527      0.320345
      6.37336      1.42642     13.95278         0.059029     -0.052975      0.312554
      4.18072     10.36839     14.20450         0.139642     -0.077793      0.041278
      2.90955      7.79862     14.34060        -0.013586     -0.032100      0.061386
      2.97533      2.63380     14.83430        -0.057336      0.076404      0.152370
      1.67767      0.23985     14.90512        -0.171833      0.035851      0.156655
     -0.46426      9.12658     15.12711        -0.072522     -0.000726      0.091775
      5.33995      6.69098     15.36411         0.020716     -0.085205      0.103215
      5.37711      3.88713     15.21736        -0.012226      0.055896      0.079694
      0.56983      2.44835     16.35392        -0.006115      0.024916      0.199546
      0.25501      5.20682     16.30979         0.029784     -0.003933      0.137115
      4.17653      8.93254     16.56480         0.153228     -0.068867      0.075044
      1.03321     10.24783     17.66051        -0.153851      0.086225      0.130299
      5.28370      2.06869     17.51241        -0.008428     -0.002717      0.171121
      5.52014      4.82118     18.21630        -0.008187      0.004554      0.213909
      4.67311      5.33549      9.15093        -0.045282     -0.157182     -0.079142
      3.24478      2.68721      9.23951         0.014706     -0.090923      0.041834
      1.93663      0.19964      9.34586         0.080745      0.298181      0.095928
      3.29297      1.03747     11.88584         0.013599      0.025888     -0.205806
      4.60599      1.92724     14.29348        -0.029267     -0.099555     -0.078489
      2.59788     11.20429     14.55177         0.014670      0.045078     -0.064886
      1.24957      8.52677     14.72194         0.008987     -0.068619     -0.028933
      2.45276      9.59760     16.72942         0.043818     -0.007802     -0.094658
      0.97210      5.46281      9.14067         0.068555     -0.081943     -0.118038
     -0.46604      8.63770      9.40301         0.024166      0.109460     -0.234269
      5.49241      0.10114      9.39636        -0.045456      0.053820     -0.253153
      6.57747      6.93495     11.88584        -0.192489     -0.227406     -0.378475
      1.04695      2.15290     14.40874         0.079487     -0.123852     -0.385226
      6.59957      5.35503     14.48067        -0.008568     -0.021676     -0.297229
      4.82243      8.42996     14.64388        -0.045151      0.174613     -0.157581
      6.31372      3.63389     16.94612         0.025744     -0.008392     -0.270206
      3.06603      8.78194     11.20629         0.104760      0.206035     -0.806898
      6.49367      3.00857     11.28675         0.095296     -0.004254     -0.515225
     -0.58239     10.86132     12.48492        -0.067957      0.126122     -0.427968
      2.84525      5.08796     12.56539         0.090286     -0.073641     -0.324209
      3.10819      5.25483     16.45069         0.002759     -0.010737     -0.124858
      5.82987     11.49997     16.52725         0.008228     -0.077267     -0.139626
      6.61243      7.50983     17.81159        -0.031413      0.030669     -0.140093
      2.64869      1.30049     17.94290         0.023865     -0.042166     -0.209115
 -----------------------------------------------------------------------------------
    total drift:                                0.018515      0.007387      0.129977
```
